# Thermal expansion and heat capacity: Zn4HI7, polymorph S3

The nominal charges in Zn4HI7 are Zn +2, H -1 and I -1.

Thermal expansion and heat capacity of polymorph S3, from harmonic phonons in the learned potential
| At 300 K | Value | Error bar | The bar covers |
| --- | --- | --- | --- |
| Volume expansion, first order (10⁻⁶/K) | 56.2 | ±2.6 | supercell, mesh and strain; the two theories |
| Volume expansion, quasi-harmonic over volume (10⁻⁶/K) | 53.7 | ±2.7 | the two theories; the fit's range |
| Grüneisen parameter, αBV/Cv | 0.64 | ±0.03 | supercell, mesh and strain; the two theories |
| Cp (J/(K mol of atoms)) | 23.17 | ±0.02 | supercell, mesh and strain; the expansion's bar |
| Vibrational entropy (J/(K mol of atoms)) | 44.57 | ±0.03 | supercell, mesh and strain |
| Static bulk modulus (GPa) | 13.1 | ±0.1 | supercell, mesh and strain |
| Bulk modulus, quasi-harmonic over volume (GPa) | 12.0 | ±0.1 | the fit's range |
| Cp (J/(g K)) | 0.242 | ±0.001 | supercell, mesh and strain; the expansion's bar |
| Debye temperature of the hot limit, from the mean square frequency (K) | 657 | not calculated | nothing |

Linear expansion of S3 at 300 K, to first order (10⁻⁶/K)
| Run | Along a | Along b | Along c | Least principal value | Middle | Greatest |
| --- | --- | --- | --- | --- | --- | --- |
| Main | 30.7 | 11.6 | 14.4 | 11.6 | 14.0 | 30.7 |
| Repeated with other settings | 31.5 | 12.0 | 13.7 | 12.0 | 12.6 | 31.5 |

Against temperature
| T (K) | Volume expansion, first order (10⁻⁶/K) | Volume expansion, quasi-harmonic over volume (10⁻⁶/K) | Cp, first order (J/(g K)) | Bulk modulus, quasi-harmonic over volume (GPa) |
| --- | --- | --- | --- | --- |
| 100 | 49.6 | 47.6 | 0.195 | 12.6 |
| 200 | 54.8 | 52.6 | 0.230 | 12.3 |
| 300 | 56.2 | 53.7 | 0.242 | 12.0 |
| 400 | 57.0 | 54.0 | 0.248 | 11.8 |
| 600 | 57.9 | 53.5 | 0.256 | 11.4 |
| 900 | 58.6 | 51.0 | 0.264 | 10.9 |

Sources of the error bar on the first-order volume expansion of S3, added in quadrature
| Source | Arithmetic | Change (10⁻⁶/K) |
| --- | --- | --- |
| supercell, mesh and strain | 56.08 − 56.23 | −0.15 |
| the two theories | 53.66 − 56.23 | −2.57 |

Limits and warnings
No bar covers anharmonicity beyond the quasi-harmonic level or the functional's error.
With the force constants interpolated between the supercell's own wave vectors, S3 has imaginary modes down to 0.12i THz, which are left out of any sum that meets them. At q = (−1/4, 0, 0) in the conventional cell's reciprocal axes, interpolation gives 0.12i THz, and a supercell that holds that wave vector gives 0.14 THz. So that mode is an artefact of the interpolation.
In S3 41% of the rms force at 600 K isn't harmonic, so its values at that temperature and above are rough.
No separate long-range electric term is added to the phonons, so the splitting of longitudinal from transverse optical modes is missing at Γ and rough near it.
Values above room temperature assume that the phase survives.

Wall time and hardware
The relaxation and the phonons at rest, under strain and at each volume, with their tests, in the learned potential, for S3 (24 atoms in the cell): 8 s on one H100 and 20 CPU cores, both shared with up to five other calculations.

Further known sources of error: the form of the fit or interpolation.
